# Phonons of S1 in DFT: Y2Ta2Po

Calculated with VASP (r²SCAN+rVV10) and phonopy.

## The displacements

| Run | Atom | Displacement (Å) | Energy above the undisplaced cell (meV) | Restoring force over displacement (eV/Å²) | Electronic steps |
| --- | --- | --- | --- | --- | --- |
| 1 | Y 1 | −0.0162 0.0000 −0.0117 | 0.96 | 4.918 | 23 |
| 2 | Y 1 | −0.0039 0.0196 0.0000 | 0.84 | 8.027 | 23 |
| 3 | Y 9 | −0.0162 0.0000 −0.0117 | 0.98 | 4.862 | 22 |
| 4 | Y 9 | −0.0039 0.0196 0.0000 | 1.31 | 4.458 | 22 |
| 5 | Ta 17 | −0.0162 0.0000 −0.0117 | 2.12 | 10.751 | 23 |
| 6 | Ta 17 | −0.0162 0.0000 0.0117 | 2.12 | 10.759 | 21 |
| 7 | Ta 17 | −0.0039 0.0196 0.0000 | 0.92 | 4.647 | 23 |
| 8 | Ta 25 | −0.0162 0.0000 −0.0117 | 2.21 | 10.979 | 22 |
| 9 | Ta 25 | −0.0039 0.0196 0.0000 | 0.69 | 7.574 | 22 |
| 10 | Po 33 | −0.0162 0.0000 −0.0117 | 1.06 | 5.426 | 22 |
| 11 | Po 33 | −0.0039 0.0196 0.0000 | 1.42 | 6.448 | 22 |
| 12 | Y 1 | 0.0162 0.0000 0.0117 | 0.96 | 4.905 | 22 |
| 13 | Y 1 | 0.0039 −0.0196 0.0000 | 2.37 | 8.091 | 24 |
| 14 | Y 9 | 0.0162 0.0000 0.0117 | 0.96 | 4.857 | 23 |
| 15 | Y 9 | 0.0039 −0.0196 0.0000 | 0.43 | 4.394 | 21 |
| 16 | Ta 25 | 0.0162 0.0000 0.0117 | 2.15 | 10.987 | 23 |
| 17 | Ta 25 | 0.0039 −0.0196 0.0000 | 2.24 | 7.487 | 21 |
| 18 | Po 33 | 0.0162 0.0000 0.0117 | 1.09 | 5.317 | 25 |
| 19 | Po 33 | 0.0039 −0.0196 0.0000 | 1.16 | 6.424 | 22 |
| 20 | Ta 17 | 0.0162 0.0000 0.0117 | 2.11 | 10.767 | 21 |
| 21 | Ta 17 | 0.0162 0.0000 −0.0117 | 2.12 | 10.753 | 23 |
| 22 | Ta 17 | 0.0039 −0.0196 0.0000 | 0.92 | 4.649 | 22 |

## The run that the report quotes

```
DAV:  17    -0.161614070055E+04    0.29810E-04   -0.30208E-05 10680   0.147E-02    0.730E-01
DAV:  18    -0.161614068402E+04    0.16531E-04   -0.16207E-05 10424   0.108E-02    0.612E-01
DAV:  19    -0.161614066537E+04    0.18648E-04   -0.20862E-05 10856   0.129E-02    0.426E-01
DAV:  20    -0.161614065888E+04    0.64875E-05   -0.81757E-06  8840   0.858E-03    0.351E-01
DAV:  21    -0.161614065139E+04    0.74930E-05   -0.13419E-05  9704   0.103E-02    0.224E-01
DAV:  22    -0.161614064858E+04    0.28087E-05   -0.65746E-06  7528   0.896E-03    0.133E-01
DAV:  23    -0.161614064757E+04    0.10074E-05   -0.92222E-06  7440   0.832E-03
   1 F= -.16161406E+04 E0= -.16160318E+04  d E =-.217667E+00
```

```
  FREE ENERGIE OF THE ION-ELECTRON SYSTEM (eV)
  ---------------------------------------------------
  free  energy   TOTEN  =     -1616.14064757 eV

  energy  without entropy=    -1615.92298021  energy(sigma->0) =    -1616.03181389
 POSITION                                       TOTAL-FORCE (eV/Angst)
 -----------------------------------------------------------------------------------
     -8.38269      2.25093     -1.50463         0.003480      0.038336     -0.005172
     -4.19135      2.25093     -1.50463        -0.003715      0.040188      0.001390
     -8.38269      2.25093      4.51390         0.003159      0.041774     -0.003562
    -12.57404      2.25093     -1.50463         0.001909      0.039995     -0.002081
    -14.66971      8.20630      1.50463         0.002542     -0.030143      0.008348
    -10.47836      8.20630      1.50463         0.003719     -0.040815      0.002110
     -6.28702      8.20630      1.50463         0.003815     -0.050233      0.008851
    -10.47836      8.20630     -4.51391         0.004571     -0.039965     -0.001129
    -14.66971      3.29987      1.50463        -0.001536     -0.023821      0.001798
    -10.47836      3.29987      1.50463         0.000135     -0.019533      0.000518
     -6.28702      3.29987      1.50463         0.001227     -0.018899      0.000375
    -10.47836      3.29987     -4.51390        -0.001820     -0.017664      0.001521
     -8.38269      7.15735     -1.50463         0.016276      0.039419      0.006529
     -4.19135      7.15735     -1.50463         0.016383      0.000302      0.007416
     -8.38269      7.15735      4.51391        -0.000751      0.019840     -0.000444
    -12.57404      7.15735     -1.50463        -0.001453      0.020362     -0.001489
     -6.28702      0.00000     -3.00927         0.062374     -0.028285      0.045904
    -10.47836      0.00000      3.00927         0.024703      0.007943     -0.015351
     -6.28702      0.00000      3.00927        -0.003498     -0.000901      0.003345
    -10.47836      0.00000     -3.00927        -0.005895      0.003639      0.013169
    -14.66971      0.00000     -0.00000        -0.005331     -0.003618      0.012613
    -10.47836      0.00000      0.00000        -0.004254      0.000713      0.002730
     -6.28702      0.00000     -0.00000         0.024019     -0.007822     -0.014844
     -2.09567      0.00000      0.00000         0.066474      0.030154      0.048622
     -6.27077      9.58893     -1.49297        -0.205326      0.034053     -0.088493
    -10.47837      9.58893      4.51390         0.012258      0.032754     -0.005957
    -14.66971      9.58893     -1.50463        -0.006980      0.034694     -0.013518
    -10.47837      9.58893     -1.50463         0.011937      0.036948     -0.006600
     -8.38269      0.86829     -4.51391        -0.011685     -0.035170     -0.007170
    -12.57403      0.86829      1.50463        -0.001746     -0.031775     -0.002159
     -8.38269      0.86829      1.50463        -0.002945     -0.034550      0.005060
     -4.19134      0.86829      1.50463        -0.002342     -0.038282     -0.002325
     -8.38269      5.87079     -4.51391         0.000417     -0.005878      0.000714
    -12.57404      5.87079      1.50464        -0.000972     -0.006895     -0.001006
     -8.38269      5.87079      1.50464        -0.002062     -0.007910     -0.000737
     -4.19135      5.87079      1.50463         0.000495     -0.008583      0.000711
     -6.28702      4.58643     -1.50463        -0.000153      0.007976     -0.000316
    -10.47836      4.58643      4.51391         0.001668      0.005861     -0.000014
    -14.66971      4.58643     -1.50464         0.000155      0.007424     -0.000643
    -10.47836      4.58643     -1.50464         0.000748      0.008364      0.001284
 -----------------------------------------------------------------------------------
    total drift:                                0.000395     -0.000305      0.000652
```

## Frequencies at the wave vectors that the supercell holds, in THz

(0.500, 0.000, 0.000): 0.33i 1.68 1.85 1.90 1.93 2.07 2.19 2.26 2.37 2.44 2.45 2.73 2.94 3.08 3.34 3.42 3.43 3.51 3.62 3.95 4.26 4.27 4.33 4.34 4.35 4.70 5.06 5.06 5.13 5.43

(0.250, 0.500, 0.000): 1.48 1.48 1.77 1.77 1.81 1.81 1.97 1.97 2.25 2.25 2.55 2.55 2.87 2.87 3.24 3.24 3.52 3.52 3.84 3.84 3.91 3.91 4.04 4.04 4.54 4.54 5.16 5.16 5.40 5.40
